# More states and competing phases in DFT: Si3Ge3C10Se2S2N20F20

DFT here is VASP in r²SCAN+rVV10.

GeSeF2, as DFT relaxed it:
P-1; a 6.059, b 6.067, c 8.860, α 101.6, β 100.6, γ 101.5
Ge 2i 0.652 0.594 0.216
Ge 2i 0.213 0.879 0.295
Se 2i 0.862 0.920 0.157
Se 2i 0.300 0.521 0.291
F 2i 0.630 0.356 0.058
F 2i 0.263 0.031 0.492
F 2i 0.147 0.469 0.640
F 2i 0.582 0.945 0.772
Ge has 2 F at 1.74–1.76 Å.

The relaxation of GeSeF2 on the coarser k-mesh, printed by the script:
step   energy/eV  volume/Å³  force/(eV/Å)  pressure/GPa  cycles
   1  -160.10962    309.132        0.5167         1.558       9
   2  -160.11744    302.982        0.5303         1.712      13
   3  -160.16139    303.982        0.0649        -0.065      12
   4   -160.1625    305.252        0.0712        -0.185      12
   5   -160.1668    304.166        0.0214         0.011      12
   6   -160.1667    303.363        0.0242         0.076      12
   7  -160.16729    303.947        0.0045          0.02      16

VASP's OSZICAR for GeSeF2, on the final 4×4×3 k-mesh:
       N       E                     dE             d eps       ncg     rms          rms(c)
DAV:   1    -0.160162684812E+03   -0.16016E+03   -0.29061E+00  6637   0.196E+01    0.142E+00
DAV:   2    -0.160166116134E+03   -0.34313E-02   -0.44915E-01  7640   0.108E+01    0.166E+00
DAV:   3    -0.160169946585E+03   -0.38305E-02   -0.41816E-02  7200   0.171E+00    0.132E+00
DAV:   4    -0.160169975607E+03   -0.29023E-04   -0.17258E-02  6664   0.144E+00    0.428E-01
DAV:   5    -0.160170063054E+03   -0.87446E-04   -0.21796E-03  7824   0.514E-01    0.143E-01
DAV:   6    -0.160169978807E+03    0.84247E-04   -0.97985E-04  7680   0.338E-01    0.374E-02
DAV:   7    -0.160169954884E+03    0.23923E-04   -0.13872E-04  7216   0.229E-01    0.255E-02
DAV:   8    -0.160169950578E+03    0.43062E-05   -0.49165E-05  6632   0.736E-02    0.172E-02
DAV:   9    -0.160169949561E+03    0.10174E-05   -0.59112E-06  3160   0.605E-02
   1 F= -.16016995E+03 E0= -.16016995E+03  d E =-.794850E-16

SiGe2F8, as DFT relaxed it:
P21/c; a 4.788, b 4.952, c 12.453, α 90.0, β 112.3, γ 90.0
Si 2c 0.000 0.000 0.500
Ge 4e 0.372 0.097 0.832
F 4e 0.987 0.052 0.632
F 4e 0.785 0.290 0.447
F 4e 0.314 0.184 0.537
F 4e 0.399 0.068 0.251
Si has 6 F at 1.66–1.75 Å; Ge has 3 F at 1.95–2.03 Å.

The relaxation of SiGe2F8 on the coarser k-mesh, printed by the script:
step   energy/eV  volume/Å³  force/(eV/Å)  pressure/GPa  cycles
   1  -176.45066    281.416        0.3847         1.063       9
   2  -176.47107    275.823        0.3908         1.652      13
   3  -176.50795    272.886        0.0578         0.115      11
   4  -176.51089    272.718        0.0423        -0.021      11
   5  -176.51286    273.199         0.026        -0.043      13

VASP's OSZICAR for SiGe2F8, on the final 5×5×2 k-mesh:
       N       E                     dE             d eps       ncg     rms          rms(c)
DAV:   1    -0.176522323779E+03   -0.17652E+03   -0.39447E+00  6280   0.261E+01    0.276E+00
DAV:   2    -0.176517435708E+03    0.48881E-02   -0.33622E-01  6768   0.544E+00    0.263E+00
DAV:   3    -0.176512843630E+03    0.45921E-02   -0.33366E-02  6520   0.152E+00    0.137E+00
DAV:   4    -0.176512208646E+03    0.63498E-03   -0.70013E-03  6624   0.118E+00    0.266E-01
DAV:   5    -0.176512179137E+03    0.29509E-04   -0.97670E-04  6400   0.623E-01    0.732E-02
DAV:   6    -0.176512169225E+03    0.99116E-05   -0.27670E-04  7256   0.284E-01    0.409E-02
DAV:   7    -0.176512180293E+03   -0.11067E-04   -0.23648E-04  6152   0.111E-01    0.274E-02
DAV:   8    -0.176512167906E+03    0.12387E-04   -0.15237E-05  3440   0.304E-02    0.847E-03
DAV:   9    -0.176512169163E+03   -0.12572E-05   -0.50747E-06  2736   0.797E-02
   1 F= -.17651217E+03 E0= -.17651217E+03  d E =-.194408E-17

Ge2F5, as DFT relaxed it:
P21; a 4.941, b 5.302, c 15.684, α 90.0, β 98.2, γ 90.0
Ge 2a 0.385 0.863 0.885
Ge 2a 0.749 0.708 0.581
Ge 2a 0.855 0.373 0.852
Ge 2a 0.283 0.155 0.679
F 2a 0.028 0.666 0.891
F 2a 0.713 0.345 0.949
F 2a 0.157 0.197 0.900
F 2a 0.561 0.555 0.805
F 2a 0.688 0.085 0.810
F 2a 0.996 0.402 0.754
F 2a 0.203 0.915 0.766
F 2a 0.366 0.360 0.522
F 2a 0.938 0.044 0.616
F 2a 0.437 0.835 0.625
Ge has 3 to 6 F at 1.76–2.34 Å.

The relaxation of Ge2F5 on the coarser k-mesh, printed by the script:
step   energy/eV  volume/Å³  force/(eV/Å)  pressure/GPa  cycles
   1  -229.47655    420.254         0.495         1.234      28
   2  -229.50813    411.904         0.491         1.386      11
   3   -229.5575    400.211        0.1096          0.51      14
   4  -229.55988    410.726        0.1941        -0.443      13
   5  -229.57796    408.778        0.0303        -0.038      15
   6   -229.5775    405.763         0.043           0.2      13
   7  -229.57981    406.695        0.0115             0      12

VASP's OSZICAR for Ge2F5, on the final 5×5×2 k-mesh:
       N       E                     dE             d eps       ncg     rms          rms(c)
DAV:   1    -0.229579812944E+03   -0.22958E+03   -0.30166E-05  6400   0.384E-02    0.220E-02
DAV:   2    -0.229579813921E+03   -0.97649E-06   -0.73116E-06  3600   0.221E-02    0.206E-02
DAV:   3    -0.229579813646E+03    0.27493E-06   -0.23713E-06  3776   0.347E-02    0.154E-02
DAV:   4    -0.229579813827E+03   -0.18092E-06   -0.14691E-06  3744   0.488E-02    0.441E-03
DAV:   5    -0.229579812986E+03    0.84068E-06   -0.22309E-06  3720   0.504E-02
   1 F= -.22957981E+03 E0= -.22957981E+03  d E =-.148537E-20

SeS, as DFT relaxed it:
P1; a 7.644, b 8.901, c 8.903, α 96.1, β 115.3, γ 115.3
Se 0.753 0.225 0.457
Se 0.361 0.126 0.659
Se 0.847 0.845 0.709
Se 0.780 0.006 0.313
Se 0.809 0.943 0.942
Se 0.684 0.544 0.679
Se 0.313 0.443 0.447
Se 0.345 0.344 0.211
Se 0.178 0.042 0.177
S 0.839 0.383 0.076
S 0.500 0.185 0.950
S 0.329 0.867 0.568
S 0.983 0.279 0.742
S 0.446 0.761 0.215
S 0.257 0.710 0.947
S 0.277 0.514 0.822
S 0.862 0.620 0.167
S 0.986 0.677 0.437
Se has 2 neighbours at 2.23–2.36 Å; S has 2 neighbours at 2.06–2.24 Å.

The relaxation of SeS on the coarser k-mesh, printed by the script:
step   energy/eV  volume/Å³  force/(eV/Å)  pressure/GPa  cycles
   1  -197.31188    450.992        0.1901         0.622       8
   2  -197.32764    460.066        0.1787         0.316      10
   3  -197.34347    462.756        0.0203         0.069       9
   4   -197.3438    462.931        0.0039         0.045       8

VASP's OSZICAR for SeS, on the final 4×3×3 k-mesh:
       N       E                     dE             d eps       ncg     rms          rms(c)
DAV:   1    -0.197355166136E+03   -0.19736E+03   -0.26088E+00  3132   0.647E+00    0.222E+00
DAV:   2    -0.197345657749E+03    0.95084E-02   -0.82644E-02  3352   0.119E+00    0.151E+00
DAV:   3    -0.197347056077E+03   -0.13983E-02   -0.49465E-02  3648   0.773E-01    0.244E-01
DAV:   4    -0.197346233531E+03    0.82255E-03   -0.12907E-02  3208   0.436E-01    0.169E-01
DAV:   5    -0.197346298125E+03   -0.64594E-04   -0.13798E-03  3192   0.124E-01    0.505E-02
DAV:   6    -0.197346306637E+03   -0.85123E-05   -0.12752E-04  3800   0.402E-02    0.314E-02
DAV:   7    -0.197346306825E+03   -0.18714E-06   -0.25236E-05  3224   0.182E-02
   1 F= -.19734631E+03 E0= -.19734631E+03  d E =-.108479E-19

GeC2SN2F4, as DFT relaxed it:
P1; a 8.301, b 8.309, c 13.940, α 75.3, β 87.3, γ 84.2
Ge 0.547 0.825 0.156
Ge 0.558 0.838 0.789
Ge 0.467 0.409 0.039
Ge 0.587 0.155 0.861
Ge 0.102 0.924 0.284
Ge 0.487 0.398 0.579
C 0.055 0.311 0.914
C 0.030 0.900 0.755
C 0.038 0.835 0.081
C 0.044 0.131 0.950
C 0.033 0.719 0.022
C 0.025 0.623 0.875
C 0.032 0.023 0.049
C 0.066 0.175 0.773
C 0.046 0.066 0.866
C 0.025 0.756 0.919
C 0.035 0.465 0.944
C 0.029 0.909 0.853
S 0.092 0.363 0.786
S 0.044 0.732 0.204
S 0.022 0.701 0.744
S 0.011 0.128 0.138
S 0.059 0.089 0.673
S 0.036 0.501 0.066
N 0.711 0.114 0.499
N 0.383 0.903 0.501
N 0.264 0.894 0.539
N 0.812 0.022 0.530
N 0.761 0.400 0.292
N 0.330 0.279 0.353
N 0.237 0.338 0.299
N 0.690 0.331 0.254
N 0.754 0.778 0.386
N 0.054 0.444 0.545
N 0.013 0.444 0.472
N 0.720 0.714 0.462
F 0.675 0.022 0.763
F 0.367 0.811 0.760
F 0.653 0.782 0.689
F 0.701 0.724 0.102
F 0.629 0.993 0.177
F 0.389 0.895 0.078
F 0.495 0.692 0.264
F 0.651 0.697 0.886
F 0.707 0.013 0.949
F 0.462 0.228 0.951
F 0.729 0.300 0.829
F 0.444 0.553 0.110
F 0.362 0.258 0.114
F 0.376 0.531 0.934
F 0.671 0.367 0.030
F 0.454 0.969 0.872
F 0.682 0.359 0.617
F 0.456 0.259 0.765
F 0.375 0.538 0.632
F 0.001 0.061 0.347
F 0.127 0.760 0.390
F 0.392 0.220 0.592
F 0.302 0.974 0.265
F 0.490 0.487 0.456
Ge has 3 to 6 F at 1.69–2.03 Å; C–S contacts of 1.65–1.79 Å; C–C contacts of 1.37–1.51 Å; N–N contacts of 1.10 Å.

The relaxation of GeC2SN2F4 on the coarser k-mesh, printed by the script:
step   energy/eV  volume/Å³  force/(eV/Å)  pressure/GPa  cycles
   1  -490.96241     970.87        0.7819         1.197      13
   2  -490.98556    951.562        0.8044         1.444      12
   3  -491.16627    935.151        0.3692         0.721      12
   4  -491.21834    937.851        0.1309        -0.044      11
   5  -491.21438    946.126        0.1608        -0.408      12
   6   -491.2342    940.587        0.1276        -0.068      11
   7  -491.23528    938.226        0.0741        -0.097      11
   8  -491.24236     939.73        0.0606        -0.143      12
   9  -491.24375      935.2        0.1247        -0.069      11
  10  -491.24753    930.955        0.0874          0.04      11
  11  -491.24906    934.632        0.1572         -0.06      12
  12  -491.25106    936.828        0.1054        -0.131      12
  13  -491.25341    934.071         0.078        -0.026      12
  14  -491.25612    932.949         0.088        -0.034      12
  15  -491.25699    930.995        0.1515        -0.045      11
  16  -491.25784    930.995        0.1537         0.024      12
  17  -491.24281    949.722        0.1595          0.08      12
  18  -491.24463    911.669        0.0785         0.254      13
  19  -491.24172    908.715        0.0399         0.264      11
  20  -491.24958    908.715        0.1798         0.348      12
  21  -491.26982    926.994         0.191         0.038      14
  22  -491.29033    930.996        0.0974         0.007      12
  23  -491.29613     934.25        0.0573         0.026      12
  24  -491.29836    934.547        0.0575          0.01      12
  25  -491.30059    930.371        0.0738         0.043      11
  26  -491.30173     928.74        0.0521         -0.03      12
  27  -491.29195    918.509        0.1317         0.071      11
  28   -491.3017    925.269        0.0323         0.122      12

VASP's OSZICAR for GeC2SN2F4, on the final 3×3×2 k-mesh:
       N       E                     dE             d eps       ncg     rms          rms(c)
DAV:   1    -0.491308584366E+03   -0.49131E+03   -0.97477E+00  7725   0.209E+01    0.319E+00
DAV:   2    -0.491309362745E+03   -0.77838E-03   -0.11394E+00  8625   0.746E+00    0.366E+00
DAV:   3    -0.491310480175E+03   -0.11174E-02   -0.75706E-02  8475   0.144E+00    0.333E+00
DAV:   4    -0.491308247387E+03    0.22328E-02   -0.30932E-02  8010   0.262E+00    0.146E+00
DAV:   5    -0.491301940932E+03    0.63065E-02   -0.21582E-02  9375   0.139E+00    0.607E-01
DAV:   6    -0.491301566027E+03    0.37490E-03   -0.94912E-03  8715   0.776E-01    0.404E-01
DAV:   7    -0.491301735852E+03   -0.16983E-03   -0.19758E-03  8955   0.168E-01    0.321E-01
DAV:   8    -0.491301750571E+03   -0.14718E-04   -0.15082E-04  5550   0.753E-02
   1 F= -.49130175E+03 E0= -.49130175E+03  d E =-.382627E-28

GeCN2F2, as DFT relaxed it:
P212121; a 4.194, b 8.191, c 8.332, α 90.0, β 90.0, γ 90.0
Ge 4a 0.529 0.774 0.770
C 4a 0.017 0.758 0.577
N 4a 0.104 0.772 0.724
N 4a 0.690 0.759 0.560
F 4a 0.595 0.956 0.869
F 4a 0.902 0.378 0.408
Ge has 4 N/F at 1.72–1.88 Å; C has 3 N at 1.29–1.38 Å.

The relaxation of GeCN2F2 on the coarser k-mesh, printed by the script:
step   energy/eV  volume/Å³  force/(eV/Å)  pressure/GPa  cycles
   1  -212.76771    288.323        0.6453         1.952       9
   2  -212.76792    282.585        0.6682          2.84      11
   3  -212.85757    284.662         0.057        -0.152      12
   4   -212.8605    283.752        0.0213        -0.116      11
   5  -212.86102    281.602        0.0944        -0.202      11
   6  -212.86313    282.353        0.0336         -0.08      13
   7  -212.85872    284.867        0.0638         0.002      12
   8  -212.86396    283.419        0.0104        -0.078      11
   9  -212.86249    284.514        0.0263         0.176      13
  10  -212.85899    286.245        0.0342         -0.12      11

VASP's OSZICAR for GeCN2F2, on the final 6×3×3 k-mesh:
       N       E                     dE             d eps       ncg     rms          rms(c)
DAV:   1    -0.212895573753E+03   -0.21290E+03   -0.36197E+00  5072   0.259E+01    0.332E+00
DAV:   2    -0.212870301979E+03    0.25272E-01   -0.47384E-01  5720   0.790E+00    0.212E+00
DAV:   3    -0.212871538341E+03   -0.12364E-02   -0.94510E-02  6072   0.298E+00    0.101E+00
DAV:   4    -0.212873525556E+03   -0.19872E-02   -0.55661E-02  5944   0.292E+00    0.325E-01
DAV:   5    -0.212873295043E+03    0.23051E-03   -0.33638E-03  5808   0.130E+00    0.138E-01
DAV:   6    -0.212873434659E+03   -0.13962E-03   -0.19650E-03  6080   0.313E-01    0.158E-01
DAV:   7    -0.212873439420E+03   -0.47611E-05   -0.12891E-04  5672   0.773E-02    0.123E-01
DAV:   8    -0.212873439327E+03    0.92627E-07   -0.14597E-05  3080   0.821E-02
   1 F= -.21287344E+03 E0= -.21287344E+03  d E =-.189556E-14

GeSF2, as DFT relaxed it:
Pmc21; a 3.450, b 4.826, c 8.488, α 90.0, β 90.0, γ 90.0
Ge 2a 0.000 0.134 0.185
S 2b 0.500 0.279 0.320
F 2a 0.000 0.751 0.492
F 2a 0.000 0.219 0.650
Ge has 2 F at 1.73 Å.

The relaxation of GeSF2 on the coarser k-mesh, printed by the script:
step  energy/eV  volume/Å³  force/(eV/Å)  pressure/GPa  cycles
   1  -67.64907    144.273        0.5496         1.641      11
   2  -67.65027    141.405        0.5699          2.12      13
   3  -67.67595    140.833        0.0582           0.2      11
   4  -67.66593    141.756        0.1694        -0.464      12
   5  -67.67749    141.575        0.0345         0.037      11
   6  -67.67792    141.345        0.0125         0.039      12

VASP's OSZICAR for GeSF2, on the final 7×5×3 k-mesh:
       N       E                     dE             d eps       ncg     rms          rms(c)
DAV:   1    -0.676891499160E+02   -0.67689E+02   -0.14593E+00  3320   0.179E+01    0.173E+00
DAV:   2    -0.676898039207E+02   -0.65400E-03   -0.23255E-01  4016   0.923E+00    0.161E+00
DAV:   3    -0.676911001836E+02   -0.12963E-02   -0.18629E-02  3808   0.170E+00    0.107E+00
DAV:   4    -0.676918413010E+02   -0.74112E-03   -0.37709E-03  3512   0.145E+00    0.279E-01
DAV:   5    -0.676916165998E+02    0.22470E-03   -0.64380E-04  3944   0.741E-01    0.740E-02
DAV:   6    -0.676915970120E+02    0.19588E-04   -0.27732E-04  3848   0.258E-01    0.366E-02
DAV:   7    -0.676916010692E+02   -0.40573E-05   -0.62891E-05  4008   0.781E-02    0.210E-02
DAV:   8    -0.676915988248E+02    0.22445E-05   -0.32432E-06  1816   0.233E-02
   1 F= -.67691599E+02 E0= -.67691599E+02  d E =-.727161E-21

Ge3F8, as DFT relaxed it:
P21/c; a 4.833, b 5.025, c 12.536, α 90.0, β 111.7, γ 90.0
Ge 4e 0.629 0.409 0.168
Ge 2a 0.000 0.000 0.000
F 4e 0.218 0.306 0.058
F 4e 0.666 0.187 0.963
F 4e 0.015 0.061 0.861
F 4e 0.588 0.080 0.248
Ge has 3 or 6 F at 1.77–2.02 Å.

The relaxation of Ge3F8 on the coarser k-mesh, printed by the script:
step   energy/eV  volume/Å³  force/(eV/Å)  pressure/GPa  cycles
   1  -178.54709     310.89         0.167        -0.269      30
   2  -178.61077    304.711         0.176        -0.772      13
   3  -178.68681    294.657        0.1812        -0.107      13
   4  -178.71316    286.347         0.119         0.483      13
   5  -178.70029    280.819        0.0667         0.691      11
   6  -178.70548    280.608        0.0411         0.565      12
   7  -178.71439    282.932        0.0267         0.513      12

VASP's OSZICAR for Ge3F8, on the final 5×5×2 k-mesh:
       N       E                     dE             d eps       ncg     rms          rms(c)
DAV:   1    -0.178702173922E+03   -0.17870E+03   -0.38329E+00  6184   0.248E+01    0.184E+00
DAV:   2    -0.178717668660E+03   -0.15495E-01   -0.62659E-01  7240   0.878E+00    0.261E+00
DAV:   3    -0.178722866487E+03   -0.51978E-02   -0.35737E-02  7032   0.151E+00    0.257E+00
DAV:   4    -0.178722048585E+03    0.81790E-03   -0.48171E-03  6752   0.194E+00    0.265E+00
DAV:   5    -0.178728941260E+03   -0.68927E-02   -0.36975E-02  6344   0.579E+00    0.322E+00
DAV:   6    -0.178957077320E+03   -0.22814E+00   -0.11557E+00  6184   0.307E+01    0.109E+01
DAV:   7    -0.178846920204E+03    0.11016E+00   -0.21074E-01  6224   0.120E+01    0.778E+00
DAV:   8    -0.178816114974E+03    0.30805E-01   -0.26274E-02  7008   0.312E+00    0.697E+00
DAV:   9    -0.178844679838E+03   -0.28565E-01   -0.20431E-02  6712   0.364E+00    0.803E+00
DAV:  10    -0.178764650064E+03    0.80030E-01   -0.10368E-01  6168   0.104E+01    0.507E+00
DAV:  11    -0.178709071319E+03    0.55579E-01   -0.34826E-01  6360   0.168E+01    0.496E-01
DAV:  12    -0.178716378960E+03   -0.73076E-02   -0.71203E-02  6608   0.182E+00    0.127E+00
DAV:  13    -0.178716619466E+03   -0.24051E-03   -0.33844E-03  7440   0.887E-01    0.142E+00
DAV:  14    -0.178716637463E+03   -0.17997E-04   -0.48892E-04  6400   0.195E-01    0.134E+00
DAV:  15    -0.178717482459E+03   -0.84500E-03   -0.36855E-03  6200   0.183E+00    0.137E+00
DAV:  16    -0.178719876739E+03   -0.23943E-02   -0.55288E-03  6600   0.174E+00    0.162E+00
DAV:  17    -0.178718686849E+03    0.11899E-02   -0.17542E-03  6632   0.101E+00    0.131E+00
DAV:  18    -0.178717561422E+03    0.11254E-02   -0.12983E-03  6456   0.993E-01    0.997E-01
DAV:  19    -0.178716349005E+03    0.12124E-02   -0.30883E-03  6360   0.167E+00    0.506E-01
DAV:  20    -0.178716105494E+03    0.24351E-03   -0.14312E-03  6768   0.889E-01    0.245E-01
DAV:  21    -0.178716144174E+03   -0.38680E-04   -0.40173E-04  6984   0.137E-01    0.209E-01
DAV:  22    -0.178716119184E+03    0.24990E-04   -0.27630E-05  3832   0.164E-01    0.162E-01
DAV:  23    -0.178716101613E+03    0.17571E-04   -0.17260E-05  3640   0.752E-02    0.177E-01
DAV:  24    -0.178716071548E+03    0.30065E-04   -0.21275E-05  3440   0.139E-01    0.222E-01
DAV:  25    -0.178716066192E+03    0.53560E-05   -0.38358E-05  5384   0.906E-02
   1 F= -.17871607E+03 E0= -.17871607E+03  d E =-.484448E-22

S, as DFT relaxed it:
Fddd (origin choice 1); a 10.340, b 12.677, c 24.395, α 90.0, β 90.0, γ 90.0
S 32h 0.730 0.671 0.824
S 32h 0.081 0.141 0.878
S 32h 0.159 0.091 0.951
S 32h 0.660 0.215 0.505
S has 2 neighbours at 2.05–2.06 Å.

The relaxation of S on the coarser k-mesh, printed by the script:
step   energy/eV  volume/Å³  force/(eV/Å)  pressure/GPa  cycles
   1  -249.81132    952.015        0.0901        -0.701       8
   2  -249.91487    933.099        0.0936        -0.644       9
   3  -250.08142    902.267        0.0889        -0.557      10
   4  -250.23432    870.723        0.0766        -0.419       9
   5  -250.34885    839.853        0.0653        -0.227       9
   6  -250.40519    812.418        0.0422        -0.004       9
   7  -250.41202    799.445        0.0043         0.098       9

VASP's OSZICAR for S, on the final 5×5×3 k-mesh:
       N       E                     dE             d eps       ncg     rms          rms(c)
DAV:   1    -0.250441303279E+03   -0.25044E+03   -0.55577E+00  6648   0.713E+00    0.424E+00
DAV:   2    -0.250413966860E+03    0.27336E-01   -0.17685E-01  7520   0.123E+00    0.279E+00
DAV:   3    -0.250413374281E+03    0.59258E-03   -0.94283E-02  7328   0.708E-01    0.255E-01
DAV:   4    -0.250411874958E+03    0.14993E-02   -0.15250E-02  6736   0.295E-01    0.192E-01
DAV:   5    -0.250411913531E+03   -0.38572E-04   -0.11652E-03  8142   0.809E-02    0.122E-01
DAV:   6    -0.250411913803E+03   -0.27285E-06   -0.12428E-04  7336   0.294E-02    0.391E-02
DAV:   7    -0.250411929039E+03   -0.15235E-04   -0.30852E-05  5664   0.152E-02    0.147E-02
DAV:   8    -0.250411927603E+03    0.14354E-05   -0.47881E-06  3648   0.653E-03
   1 F= -.25041193E+03 E0= -.25041193E+03  d E =-.283844E-12
